# Phonons of Tl7Sb2 in DFT: Tl4Bi3Sb13

Calculated with VASP (r²SCAN+rVV10) and phonopy.

## The displacements

| Run | Atom | Displacement (Å) | Energy above the undisplaced cell (meV) | Restoring force over displacement (eV/Å²) | Electronic steps |
| --- | --- | --- | --- | --- | --- |
| 1 | Tl 1 | −0.0141 0.0141 0.0000 | 0.38 | 1.478 | 13 |
| 2 | Tl 3 | −0.0115 0.0115 0.0115 | 0.35 | 2.039 | 12 |
| 3 | Tl 16 | −0.0115 0.0115 0.0115 | 0.37 | 1.933 | 15 |
| 4 | Sb 22 | −0.0115 0.0115 0.0115 | 0.09 | 1.917 | 14 |
| 5 | Tl 1 | 0.0141 −0.0141 0.0000 | 0.10 | 1.444 | 13 |
| 6 | Tl 3 | 0.0115 −0.0115 −0.0115 | 0.36 | 2.080 | 15 |
| 7 | Sb 22 | 0.0115 −0.0115 −0.0115 | 0.59 | 1.868 | 12 |
| 8 | Tl 16 | 0.0115 −0.0115 −0.0115 | 0.37 | 1.905 | 13 |

## The run that the report quotes

```
DAV:   6    -0.125740240782E+04   -0.18984E-02   -0.98283E-03 21472   0.897E-01    0.725E-02
DAV:   7    -0.125740250679E+04   -0.98967E-04   -0.15955E-03 21120   0.373E-01    0.215E-02
DAV:   8    -0.125740252721E+04   -0.20421E-04   -0.38309E-04 20640   0.150E-01    0.114E-02
DAV:   9    -0.125740253017E+04   -0.29676E-05   -0.99438E-05 21456   0.765E-02    0.502E-03
DAV:  10    -0.125740253413E+04   -0.39542E-05   -0.20115E-05 11072   0.432E-02    0.298E-03
DAV:  11    -0.125740253256E+04    0.15709E-05   -0.67236E-06  9208   0.178E-02    0.147E-03
DAV:  12    -0.125740253302E+04   -0.45818E-06   -0.19646E-06  8032   0.221E-02
   1 F= -.12574025E+04 E0= -.12573613E+04  d E =-.825607E-01
```

```
  FREE ENERGIE OF THE ION-ELECTRON SYSTEM (eV)
  ---------------------------------------------------
  free  energy   TOTEN  =     -1257.40253302 eV

  energy  without entropy=    -1257.31997234  energy(sigma->0) =    -1257.36125268
 POSITION                                       TOTAL-FORCE (eV/Angst)
 -----------------------------------------------------------------------------------
     -0.00000      8.16316      0.00000        -0.013060      0.025135      0.013060
     -0.00000      3.55870      0.00000         0.000508     -0.016225     -0.000508
      3.55870     -0.00000      0.00000        -0.016005      0.000276      0.000153
      0.00000     -0.00000      8.16316        -0.000153      0.000276      0.016005
      8.16316     -0.00000      0.00000         0.013693      0.003459     -0.004360
      0.00000     -0.00000      3.55870         0.004360      0.003459     -0.013693
      1.75381      5.86093      1.75381         0.005785      0.000773      0.004965
     -1.75380      5.86093      1.75380        -0.005823      0.003569      0.005823
      3.84976      3.87285     -3.84976         0.030773     -0.013037     -0.030773
      4.10712      0.00001      4.10712        -0.004965      0.000773     -0.005785
      3.86130      3.86130      3.86130         0.005387      0.003774      0.007401
      4.10712      4.10712      0.00001        -0.005716     -0.006076      0.002874
     -3.86130      3.86130      3.86130        -0.005764      0.003454      0.005764
      0.00001      4.10712      4.10712        -0.000058     -0.005624     -0.006147
     -1.99963      1.99963      1.99963         0.004702     -0.001438     -0.004702
      5.86093      1.75381      1.75381        -0.000517      0.005714      0.006750
      1.99963      1.99963      1.99963        -0.004004     -0.004341     -0.004829
      1.75381      1.75381      5.86093         0.008798      0.007420      0.001037
     -1.75380      1.75380      5.86093        -0.006750      0.005714      0.000517
      3.86130     -3.86130      3.86130         0.004829     -0.004341      0.004004
      1.99963     -1.99963      1.99963        -0.007401      0.003774     -0.005387
      0.00000      0.00000      0.00000        -0.002229     -0.005197      0.002229
      1.75380     -1.75380      5.86093         0.006147     -0.005624      0.000058
      1.75380      5.86093     -1.75380        -0.000046      0.004947      0.000046
      5.86093      1.75380     -1.75380        -0.001037      0.007420     -0.008798
      5.86093     -1.75380      1.75380        -0.002874     -0.006076      0.005716
      1.99963      1.99963     -1.99963        -0.008579     -0.011958      0.008579
 -----------------------------------------------------------------------------------
    total drift:                                0.000001     -0.000014     -0.000012
```

## Frequencies at the wave vectors that the supercell holds, in THz
